# A swap for Y2Ti3H12: Y2Ti3Pb3H30

Its self-consistent runs, the preliminary ones and those for corrections included. Energies and band edges depend on the cutoff and k-points, and different programs and functionals share no zero
| Program | Functional | Cutoff (eV) | Cell | Å³/atom | k-points | Energy (eV) | Pressure (GPa) | Largest force (eV/Å) |
| --- | --- | --- | --- | --- | --- | --- | --- | --- |
| Our DFT code | r2scan+rvv10 | 500 | Y2Ti3H12 | 8.013 | 17 | −15428.27306 | 0.054 | 0.0690 |
| Our DFT code | r2scan+rvv10 | 500 | Y2Ti3H12 | 8.014 | 54 | −15428.28619 | 0.007 | 0.0054 |
| Our DFT code | r2scan+rvv10 | 500 | Y2Ti3H12 | 8.014 | 130 | −15428.28483 | 0.008 | 0.0149 |
| Our DFT code | r2scan+rvv10 | 500 | Y12Ti18H72 | 8.014 | 14 | −92567.05151 | 0.746 | 0.0150 |
| Our DFT code | r2scan+rvv10 (spin) | 500 | Y12Ti18H72 | 8.014 | 14 | −92567.17995 | 0.950 | 0.5707 |
| Our DFT code | r2scan+rvv10 (spin) | 500 | Y12Ti18H72 | 8.014 | 14 | −92567.25724 | 0.862 | 0.0144 |
| Our DFT code | r2scan+rvv10 | 500 | Y2Ti3H12 | 8.014 | 50 | −15428.28197 | 0.025 | 0.0255 |
| Our DFT code | r2scan+rvv10 | 500 | Y2Ti3H12 | 8.014 | 65 | −15428.28527 |  |  |
| Our DFT code | r2scan+rvv10 | 500 | Y12Ti18H72 | 8.014 | 10 | −92567.03199 | 0.877 | 0.0065 |
| Our DFT code | r2scan+rvv10 (spin) | 500 | Y12Ti18H72 | 8.014 | 10 | −92567.12696 | 1.081 | 0.2886 |
| Our DFT code | r2scan+rvv10 (spin) | 500 | Y12Ti18H72 | 8.014 | 10 | −92567.21487 | 0.839 | 0.0088 |
| Our DFT code | r2scan+rvv10 | 500 | Y2Ti3H12 | 8.014 | 195 | −15428.28505 | 0.020 | 0.0276 |
| Our DFT code | r2scan+rvv10 (spin) | 500 | Y12Ti18H72 | 8.014 | 98 | −92567.26896 | 0.864 | 0.0258 |
| Our DFT code | r2scan+rvv10 (spin) | 500 | Y12Ti18H72 | 8.014 | 63 | −92567.22746 | 0.837 | 0.0170 |
| Our DFT code | r2scan+rvv10 | 500 | Y12Ti18H72 | 8.014 | 14 | −92569.69183 | 0.019 | 0.0126 |
